# Thermoelectric transport: Th4Sc2Pd2O13, polymorph S3

The nominal charges in Th4Sc2Pd2O13 are Th +4, Sc +3, Pd +2 and O -2.

Seebeck coefficient from the bands alone at 300 K, by net doping, for S3 with a gap of 3.26 eV, in μV/K (VASP, r²SCAN without spin–orbit coupling; BoltzTraP2; ± is the largest change with a tenth of the k-points left out)
| State | Carriers | 10¹⁸ per cm³ | 10¹⁹ | 10²⁰ | 10¹⁹, with the rate following the density of states |
| --- | --- | --- | --- | --- | --- |
| S3 | holes (too heavy for band transport) | +650 | +451 ± 1 | +251 | +462 |
| S3 | electrons (too heavy for band transport) | −656 | −458 ± 1 | −258 | −469 |

No power factor or zT
Neither is given for holes and electrons, since their scattering wasn't calculated.
